# Carrier masses: AlAg10B5Se6S8, polymorph F2

The nominal charges in AlAg10B5Se6S8 are Al +3, Ag +1, B +3, Se -2 and S -2.

Band edges (VASP, r²SCAN without spin–orbit coupling; interpolated by BoltzTraP2)
| State | Share that it stands for at 300 K | k-points | Valence top (eV) | Conduction bottom (eV) | Gap (eV) | Fit's miss at held-out points (meV) |
| --- | --- | --- | --- | --- | --- | --- |
| F2-1 | 0.94 | 134 | 4.188 | 5.409 | 1.221 | 0.8 |

Effective masses at 300 K and a net doping of 10¹⁷ per cm³, in mₑ (BoltzTraP2; the conductivity mass is the harmonic mean of three perpendicular axes; k and [u v w], a lattice direction within 8°, refer to the cell that was run, which may be oblique and unlike the conventional one, and directions in round brackets are Cartesian in its frame; ± is the largest change with a tenth of the k-points left out)
| State | Carriers | Edge's character in the run that relaxed the cell | Edge at k | Valleys there, with spin | Band's width (eV) | Conductivity mass | Lightest | Heaviest | Density-of-states mass |
| --- | --- | --- | --- | --- | --- | --- | --- | --- | --- |
| F2-1 | holes | Se p 44%, Ag d 41%, S p 10% | (0, 0.5, 0.5) | 2 | 0.19 | 2.83 ± 0.02 | 1.8 along [1 1 0] | 13 along [1 1 2] | 2.6 |
| F2-1 | electrons | Ag s 28%, Se s 26%, Ag d 14%, Se p 12% | (0, 0, 0) | 2 | 0.62 | 0.318 ± 0.001 | 0.29 along [1 0 2] | 0.36 along [2 1 0] | 0.30 |

The undoped crystal, with the gap for atoms at rest widened by 0.80 eV, as the dielectric-dependent hybrid of r²SCAN widens it
| State | T (K) | Gap (eV) | N_c (per cm³) | N_v (per cm³) | Carriers of each kind (per cm³) |
| --- | --- | --- | --- | --- | --- |
| F2-1 | 300 | 2.02 | 4.2×10¹⁸ | 1.1×10²⁰ | 220 |
| F2-1 | 600 | 2.02 | 1.3×10¹⁹ | 3.8×10²⁰ | 2.3×10¹¹ |
| F2-1 | 900 | 2.02 | 3.0×10¹⁹ | 7.4×10²⁰ | 3.3×10¹⁴ |

The doped crystal at 300 K with one time between collisions (none for a conductivity mass over 3, and no Hall factor across an axis with such a mass)
| State | Carriers | Hall factor at 10¹⁷, for a field along the lightest, middle and heaviest axes |
| --- | --- | --- |
| F2-1 | holes | none, none, 1.13 |
| F2-1 | electrons | 1.01, 1.01, 1.01 |

No mobility from the Boltzmann equation
For holes and electrons: It would need the static permittivity and the elastic constants of this cell from DFT.

Wall time and hardware
VASP, r²SCAN, the density and the bands at 134 k-points, with their fit; 60 atoms; 5446 s on 60 CPUs (AMD EPYC)
BoltzTraP2, four fits of the bands with their transport sums; 60 atoms; 29 s on 4 CPUs (Intel Xeon)
BoltzTraP2, one fit with the sums for the Hall factor; 60 atoms; 16 s on 16 CPUs (Intel Xeon)
